# Thermal conductivity of the lattice: Fr5Hg, polymorph S3

The DFT runs are in VASP (r²SCAN+rVV10).

Fr5Hg is treated as an alloy, with no charges.

Thermal conductivity of the lattice of polymorph S3, from three-phonon and isotope scattering in PET-MAD (phono3py, relaxation times, with the terms between branches)
| T (K) | Mean over directions (W/(m K)) | Share from coherence between branches |
| --- | --- | --- |
| 100 | 0.178 | 79% |
| 200 | 0.117 | 84% |
| 300 | 0.0878 | 86% |
| 600 | 0.0505 | 88% |
| 900 | 0.0353 | 88% |

At 300 K, in W/(m K)
| Mean | Error bar | Along a | Along b | Along c | Mean with 30 nm grains |
| --- | --- | --- | --- | --- | --- |
| 0.09 | ±0.21 | 0.0784 | 0.117 | 0.0597 | 0.0875 |

Sources of the error bar of S3, added in quadrature
| Source | Arithmetic | Change (W/(m K)) |
| --- | --- | --- |
| Mesh, carried on to an endless one | (0.088 − 0.087)/(∛(126/36) − 1) | 0.002 |
| Range of the constants | 0.292 − 0.087 | 0.205 |
| The potential against DFT, in the particle part | 0.013 × (1.00²/0.76^3.5 − 1) | 0.021 |
| The potential against DFT, in the coherence | 0.075 × (1/√0.76 − 1) | 0.011 |

Diffusivity κ/C and effusivity √(κC) of S3, from the mean conductivity and the harmonic heat capacity
| T (K) | κ (W/(m K)) | C (MJ/(m³ K)) | Diffusivity (mm²/s) | Effusivity (W √s/(m² K)) |
| --- | --- | --- | --- | --- |
| 100 | 0.178 | 0.375 | 0.474 | 260 |
| 300 | 0.0878 | 0.386 | 0.228 | 180 |
| 600 | 0.0505 | 0.387 | 0.130 | 140 |

The modes of S3 at 300 K, with medians weighted by the heat carried as particles
| Median frequency (THz) | Speed (km/s) | Lifetime (ps) | Mean free path (nm) |
| --- | --- | --- | --- |
| 0.6 | 1.31 | 0.27 | 0.33 |

Anharmonicity of S3
| T (K) | Width ÷ frequency, capped at 100%, mean by heat capacity | Heat capacity in overdamped modes | Anharmonic share of the rms force |
| --- | --- | --- | --- |
| 100 | 25.8% | 1.2% | 47% |
| 300 | 64.5% | 23.6% | 82% |
| 600 | 89.7% | 62.9% | 93% |

The potential's forces over r²SCAN+rVV10's, in a shaken cell of S3
| Part | Ratio | Rms miss |
| --- | --- | --- |
| Harmonic | 0.76 | 39% |
| Anharmonic | 1.00 | 207% |

Limits and warnings
The bar is the mean's alone, and covers the mesh and the range of the third-order constants, and the potential's difference from DFT. It doesn't cover the harmonic supercell's size, four-phonon scattering, the shift of frequencies with temperature or defects, which may matter more. The values along a, b and c understate the anisotropy: on the same mesh the principal values of S3 at 300 K are 0.0451, 0.0716 and 0.147 W/(m K).
In S3 a shorter range for the third-order constants changes the value by 237%, so it isn't converged in that range.
In S3 the modes' widths at 300 K average 65% of their frequencies, counting none as over 100%, and modes wider than their frequency hold 23.6% of the heat capacity. The theory takes the widths to be small, so the value is far rougher than its bar.
This is the lattice's part alone. If it is a metal, as in the DFT that relaxed it, the electrons carry heat too and scatter the phonons, and both are left out.
For these phonons DFT's structure of S3 was relaxed afresh in PET-MAD, which changed it by 10.0% in volume and up to 0.82 Å in an atom's place. The phonons are those of the result, which can differ from the search's structure too.
With the force constants interpolated between the supercell's own wave vectors, S3 has imaginary modes down to 0.34i THz, which are left out of any sum that meets them. At q = (1/2, 1/2, 0) in the conventional cell's reciprocal axes, interpolation gives 0.34i THz, and a supercell that holds that wave vector gives 0.34 THz. So that mode is an artefact of the interpolation. False softness tends to overstate the atoms' thermal motion, and makes other values that hang on the lowest modes less sure.
In S3 47% of the rms force at 100 K isn't harmonic, so its values at that temperature and above are rough.
The values are for a perfect crystal, and assume that the phase survives at each temperature.

Potential
The potential here is PET-MAD (pet-mad-s v1.6.0), an open one that learned r²SCAN and covers these elements. It has no spin–orbit coupling, and no bar covers that. Fr is given a mass of 223.02, and the heat and damage of radioactive decay are left out.

Wall time and hardware
The test of anharmonicity, the third-order constants and phono3py's three runs, in PET-MAD, for S3 (48 atoms in the cell): 2,077 s on 60 CPU cores, of which the potential used 32.
Three self-consistent points with forces in r²SCAN+rVV10 (VASP, without symmetry), for S3 (48 atoms in the cell): 228 min on 60 CPU cores.


Across the most widely spaced lattice planes of S3, which are 44.2 Å apart, the static elastic constants give the slowest sound
  0.58 km/s. At that speed it reaches the zone's edge at only 0.07 THz (the speed over twice the spacing), so the cut at 0.1 THz
  probably leaves out that whole branch along that direction. The conductivity that way may then be too low by more than its bar. Such soft modes can also change with the size of the displacements behind the force constants, which no bar covers.

